# The study of self-trapping for F1-1: BaCaPb4Br2O5

Its other runs
| Program | Run | Functional | Cutoff or basis | Atoms | k-mesh | Energy (eV) | Levels round the gap (eV) |
| --- | --- | --- | --- | --- | --- | --- | --- |
| VASP | supercell | pbesol | 300 eV | 104 | one point | −572.26263 | 2.025 2.033 4.626 4.629 |
| VASP | supercell | r2scan+rvv10 | 420 eV | 104 | one point | −2682.32439 | 2.688 2.692 5.736 5.788 |
| VASP | neutral supercell distorted for a carrier | pbesol | 300 eV | 104 | one point | −572.02630 | 2.030 2.111 4.600 4.640 |
| VASP | neutral supercell distorted for a carrier | pbesol | 300 eV | 104 | one point | −571.98833 | 2.023 2.428 4.600 4.622 |
| VASP | neutral supercell distorted for a carrier | pbesol | 300 eV | 104 | one point | −572.05556 | 2.031 2.360 4.601 4.631 |
| VASP | neutral supercell distorted for a carrier | pbesol | 300 eV | 104 | one point | −572.02329 | 2.022 2.393 4.600 4.627 |
| VASP | neutral supercell distorted for a carrier | pbesol | 300 eV | 104 | one point | −572.04088 | 2.021 2.376 4.605 4.630 |
| VASP | neutral supercell distorted for a carrier | pbesol | 300 eV | 104 | one point | −572.03348 | 2.018 2.381 4.596 4.621 |
| VASP | neutral supercell distorted for a carrier | r2scan+rvv10 | 420 eV | 104 | one point | −2682.01360 | 2.689 3.151 5.713 5.735 |
| VASP | supercell | pbesol | 300 eV | 104 | one point | −572.26168 | 2.021 2.037 4.623 4.625 |
| VASP | neutral supercell distorted for a carrier | pbesol | 300 eV | 104 | one point | −572.04875 | 2.021 2.369 4.606 4.630 |
| VASP | neutral supercell distorted for a carrier | pbesol | 300 eV | 104 | one point | −572.11675 | 2.166 2.206 4.602 4.625 |
| VASP | neutral supercell distorted for a carrier | pbesol | 300 eV | 104 | one point | −572.10818 | 2.162 2.231 4.605 4.626 |
| VASP | neutral supercell distorted for a carrier | pbesol | 300 eV | 104 | one point | −571.98593 | 2.251 2.306 4.577 4.630 |
| VASP | neutral supercell distorted for a carrier | pbesol | 300 eV | 104 | one point | −571.99959 | 2.239 2.319 4.583 4.638 |
